# A comparison of methods: CeTm3Ga2

CeTm3Ga2 is treated as an alloy, with no charges.

VASP's OUTCAR for polymorph F1, relaxed in r2SCAN+D3(BJ)
  FREE ENERGIE OF THE ION-ELECTRON SYSTEM (eV)
  ---------------------------------------------------
  free  energy   TOTEN  =      -326.14247715 eV
  energy  without entropy=     -326.10462391  energy(sigma->0) =     -326.12355053
 Edisp (eV)   -2.18614
  in kB      -2.66653    -2.12504    -2.88930     0.00000     0.00000    -0.00000
  external pressure =       -2.56 kB  Pullay stress =        0.00 kB
 VOLUME and BASIS-vectors are now :
 -----------------------------------------------------------------------------
  energy-cutoff  :      600.00
  volume of cell :      285.83
      direct lattice vectors                 reciprocal lattice vectors
     0.000000000 -5.086515891  0.000000000    -0.000000000 -0.196598226 -0.000000000
    -6.345228233  0.000000000  0.000000000    -0.157598744 -0.000000000 -0.000000000
     0.000000000  0.000000000 -8.856123223    -0.000000000 -0.000000000 -0.112916225
  length of vectors
     5.086515891  6.345228233  8.856123223     0.196598226  0.157598744  0.112916225

VASP's OUTCAR for polymorph F1, relaxed in r2SCAN+D4
  FREE ENERGIE OF THE ION-ELECTRON SYSTEM (eV)
  ---------------------------------------------------
  free  energy   TOTEN  =      -325.14534750 eV
  energy  without entropy=     -325.10704003  energy(sigma->0) =     -325.12619376
  Edisp (eV):   -1.17238
  in kB      -2.78861    -2.38195    -3.12997     0.00000     0.00000     0.00000
  external pressure =       -2.77 kB  Pullay stress =        0.00 kB
 VOLUME and BASIS-vectors are now :
 -----------------------------------------------------------------------------
  energy-cutoff  :      600.00
  volume of cell :      288.65
      direct lattice vectors                 reciprocal lattice vectors
     0.000000000 -5.100582579  0.000000000    -0.000000000 -0.196056036 -0.000000000
    -6.370414343  0.000000000  0.000000000    -0.156975661 -0.000000000 -0.000000000
     0.000000000  0.000000000 -8.883625199    -0.000000000 -0.000000000 -0.112566658
  length of vectors
     5.100582579  6.370414343  8.883625199     0.196056036  0.156975661  0.112566658

VASP's OUTCAR for polymorph F1, relaxed in r2SCAN+rVV10
  FREE ENERGIE OF THE ION-ELECTRON SYSTEM (eV)
  ---------------------------------------------------
  free  energy   TOTEN  =      -320.22986367 eV
  energy  without entropy=     -320.19199479  energy(sigma->0) =     -320.21092923
  in kB      -2.16826    -1.82290    -2.98293     0.00000     0.00000     0.00000
  external pressure =       -2.32 kB  Pullay stress =        0.00 kB
 VOLUME and BASIS-vectors are now :
 -----------------------------------------------------------------------------
  energy-cutoff  :      600.00
  volume of cell :      287.83
      direct lattice vectors                 reciprocal lattice vectors
     0.000000000 -5.095405300  0.000000000    -0.000000000 -0.196255242 -0.000000000
    -6.361327485  0.000000000  0.000000000    -0.157199893 -0.000000000 -0.000000000
     0.000000000  0.000000000 -8.879870747    -0.000000000 -0.000000000 -0.112614252
  length of vectors
     5.095405300  6.361327485  8.879870747     0.196255242  0.157199893  0.112614252

VASP's OUTCAR for polymorph S304, relaxed in r2SCAN+D3(BJ)
  FREE ENERGIE OF THE ION-ELECTRON SYSTEM (eV)
  ---------------------------------------------------
  free  energy   TOTEN  =     -1304.39559063 eV
  energy  without entropy=    -1304.22558269  energy(sigma->0) =    -1304.31058666
 Edisp (eV)   -8.37272
  in kB      -2.68540    -2.99227    -2.34601    -0.14425    -0.38675     0.09838
  external pressure =       -2.67 kB  Pullay stress =        0.00 kB
 VOLUME and BASIS-vectors are now :
 -----------------------------------------------------------------------------
  energy-cutoff  :      600.00
  volume of cell :     1193.70
      direct lattice vectors                 reciprocal lattice vectors
     9.087436160  0.013105616  0.006168267     0.110041383  0.000179781  0.000583123
    -0.019083779 11.713781531 -0.010130155    -0.000140797  0.085391783  0.025998964
    -0.053859600 -3.415232644 11.216801540    -0.000060640  0.000077020  0.089175134
  length of vectors
     9.087447704 11.713801457 11.725329490     0.110043075  0.089262100  0.089175188

VASP's OUTCAR for polymorph S304, relaxed in r2SCAN+D4
  FREE ENERGIE OF THE ION-ELECTRON SYSTEM (eV)
  ---------------------------------------------------
  free  energy   TOTEN  =     -1300.56123076 eV
  energy  without entropy=    -1300.38109163  energy(sigma->0) =    -1300.47116120
  Edisp (eV):   -4.50371
  in kB      -3.40567    -4.69199    -2.85645     0.08166     0.12233    -0.22093
  external pressure =       -3.65 kB  Pullay stress =        0.00 kB
 VOLUME and BASIS-vectors are now :
 -----------------------------------------------------------------------------
  energy-cutoff  :      600.00
  volume of cell :     1207.19
      direct lattice vectors                 reciprocal lattice vectors
     9.117361075  0.011885069  0.011589374     0.109679951  0.000194080  0.000516139
    -0.020777460 11.768278891 -0.009908254    -0.000143734  0.084995755  0.025911090
    -0.046888237 -3.430834177 11.253853332    -0.000113076  0.000074633  0.088880735
  length of vectors
     9.117376187 11.768301404 11.765289477     0.109681337  0.088857659  0.088880838

VASP's OUTCAR for polymorph S304, relaxed in r2SCAN+rVV10
  FREE ENERGIE OF THE ION-ELECTRON SYSTEM (eV)
  ---------------------------------------------------
  free  energy   TOTEN  =     -1280.79184350 eV
  energy  without entropy=    -1280.61040271  energy(sigma->0) =    -1280.70112311
  in kB      -3.05002    -1.77320    -2.73587    -0.26909     0.35708    -0.19976
  external pressure =       -2.52 kB  Pullay stress =        0.00 kB
 VOLUME and BASIS-vectors are now :
 -----------------------------------------------------------------------------
  energy-cutoff  :      600.00
  volume of cell :     1201.25
      direct lattice vectors                 reciprocal lattice vectors
     9.098358349  0.013803856 -0.035973457     0.109910808 -0.000359875  0.000081961
     0.038528006 11.750950305 -0.070354026    -0.000233024  0.084942555 -0.026341606
     0.003024377  3.477873030 11.214908935     0.000351093  0.000531712  0.089002034
  length of vectors
     9.098439937 11.751224071 11.741796812     0.109911428  0.088933526  0.089004315

VASP's OUTCAR for Ce, relaxed in r2SCAN+D3(BJ)
  FREE ENERGIE OF THE ION-ELECTRON SYSTEM (eV)
  ---------------------------------------------------
  free  energy   TOTEN  =       -31.11672325 eV
  energy  without entropy=      -31.10947745  energy(sigma->0) =      -31.11310035
 Edisp (eV)   -0.28003
  in kB      -2.65024    -2.65024    -2.65024     0.00000     0.00000     0.00000
  external pressure =       -2.65 kB  Pullay stress =        0.00 kB
 VOLUME and BASIS-vectors are now :
 -----------------------------------------------------------------------------
  energy-cutoff  :      600.00
  volume of cell :       24.43
      direct lattice vectors                 reciprocal lattice vectors
     0.000000000  2.302930778  2.302930778    -0.217114646  0.217114646  0.217114646
     2.302930778 -0.000000000  2.302930778     0.217114646 -0.217114646  0.217114646
     2.302930778  2.302930778 -0.000000000     0.217114646  0.217114646 -0.217114646
  length of vectors
     3.256835939  3.256835939  3.256835939     0.376053597  0.376053597  0.376053597

VASP's OUTCAR for Ce, relaxed in r2SCAN+D4
  FREE ENERGIE OF THE ION-ELECTRON SYSTEM (eV)
  ---------------------------------------------------
  free  energy   TOTEN  =       -30.95571043 eV
  energy  without entropy=      -30.94864599  energy(sigma->0) =      -30.95217821
  Edisp (eV):   -0.11480
  in kB      -0.75154    -0.75154    -0.75154    -0.00000     0.00000    -0.00000
  external pressure =       -0.75 kB  Pullay stress =        0.00 kB
 VOLUME and BASIS-vectors are now :
 -----------------------------------------------------------------------------
  energy-cutoff  :      600.00
  volume of cell :       24.89
      direct lattice vectors                 reciprocal lattice vectors
    -0.000000000  2.317423313  2.317423313    -0.215756870  0.215756870  0.215756870
     2.317423313 -0.000000000  2.317423313     0.215756870 -0.215756870  0.215756870
     2.317423313  2.317423313 -0.000000000     0.215756870  0.215756870 -0.215756870
  length of vectors
     3.277331479  3.277331479  3.277331479     0.373701861  0.373701861  0.373701861

VASP's OUTCAR for Ce, relaxed in r2SCAN+rVV10
  FREE ENERGIE OF THE ION-ELECTRON SYSTEM (eV)
  ---------------------------------------------------
  free  energy   TOTEN  =       -30.61528398 eV
  energy  without entropy=      -30.60819948  energy(sigma->0) =      -30.61174173
  in kB      -1.09020    -1.09020    -1.09020    -0.00000     0.00000    -0.00000
  external pressure =       -1.09 kB  Pullay stress =        0.00 kB
 VOLUME and BASIS-vectors are now :
 -----------------------------------------------------------------------------
  energy-cutoff  :      600.00
  volume of cell :       24.68
      direct lattice vectors                 reciprocal lattice vectors
     0.000000000  2.310736347  2.310736347    -0.216381242  0.216381242  0.216381242
     2.310736347  0.000000000  2.310736347     0.216381242 -0.216381242  0.216381242
     2.310736347  2.310736347  0.000000000     0.216381242  0.216381242 -0.216381242
  length of vectors
     3.267874681  3.267874681  3.267874681     0.374783304  0.374783304  0.374783304

VASP's OUTCAR for Ce3Ga, relaxed in r2SCAN+D3(BJ)
  FREE ENERGIE OF THE ION-ELECTRON SYSTEM (eV)
  ---------------------------------------------------
  free  energy   TOTEN  =      -212.23195928 eV
  energy  without entropy=     -212.14830746  energy(sigma->0) =     -212.19013337
 Edisp (eV)   -1.82294
  in kB      -2.97669    -2.97669     0.40871    -0.00000     0.00000     0.00000
  external pressure =       -1.85 kB  Pullay stress =        0.00 kB
 VOLUME and BASIS-vectors are now :
 -----------------------------------------------------------------------------
  energy-cutoff  :      600.00
  volume of cell :      198.09
      direct lattice vectors                 reciprocal lattice vectors
     0.000000000  0.000000000  5.162252921    -0.000000000 -0.000000000  0.193713872
     6.656504805 -0.000000000  0.000000000     0.150228991  0.086734748 -0.000000000
    -3.328252402  5.764702261  0.000000000     0.000000000  0.173469497 -0.000000000
  length of vectors
     5.162252921  6.656504805  6.656504805     0.193713872  0.173469497  0.173469497

VASP's OUTCAR for Ce3Ga, relaxed in r2SCAN+D4
  FREE ENERGIE OF THE ION-ELECTRON SYSTEM (eV)
  ---------------------------------------------------
  free  energy   TOTEN  =      -211.38224420 eV
  energy  without entropy=     -211.29760115  energy(sigma->0) =     -211.33992267
  Edisp (eV):   -0.94497
  in kB      -3.19753    -3.19753    -2.02065     0.00000     0.00000     0.00000
  external pressure =       -2.81 kB  Pullay stress =        0.00 kB
 VOLUME and BASIS-vectors are now :
 -----------------------------------------------------------------------------
  energy-cutoff  :      600.00
  volume of cell :      201.76
      direct lattice vectors                 reciprocal lattice vectors
     0.000000000  0.000000000 -5.210968741     0.000000000  0.000000000 -0.191902897
     3.343239856 -5.790661293  0.000000000     0.149555527 -0.086345924  0.000000000
    -3.343239856 -5.790661293  0.000000000    -0.149555527 -0.086345924  0.000000000
  length of vectors
     5.210968741  6.686479712  6.686479712     0.191902897  0.172691848  0.172691848

VASP's OUTCAR for Ce3Ga, relaxed in r2SCAN+rVV10
  FREE ENERGIE OF THE ION-ELECTRON SYSTEM (eV)
  ---------------------------------------------------
  free  energy   TOTEN  =      -208.03622091 eV
  energy  without entropy=     -207.95252354  energy(sigma->0) =     -207.99437222
  in kB      -3.14894    -3.14894    -0.84802     0.00000     0.00000     0.00000
  external pressure =       -2.38 kB  Pullay stress =        0.00 kB
 VOLUME and BASIS-vectors are now :
 -----------------------------------------------------------------------------
  energy-cutoff  :      600.00
  volume of cell :      200.07
      direct lattice vectors                 reciprocal lattice vectors
     0.000000000  0.000000000  5.187883404     0.000000000 -0.000000000  0.192756838
     6.673070242  0.000000000  0.000000000     0.149856058  0.086519435 -0.000000000
    -3.336535121  5.779048351  0.000000000    -0.000000000  0.173038871  0.000000000
  length of vectors
     5.187883404  6.673070242  6.673070242     0.192756838  0.173038871  0.173038871
